# A search for the first reaction for F1-420: Fe5Ni4O2F14

Its self-consistent runs, the preliminary ones and those for corrections included. Energies and band edges depend on the cutoff and k-points, and different programs and functionals share no zero
| Program | Functional | Cutoff (eV) | Cell | Å³/atom | k-points | Energy (eV) | Pressure (GPa) | Largest force (eV/Å) |
| --- | --- | --- | --- | --- | --- | --- | --- | --- |
| VASP | r2scan+rvv10 (spin) | 500 | Ni2F4 | 11.013 | 15 | −49.57130 |  | 0.0220 |
| VASP | r2scan+rvv10 (spin) | 600 | Ni2F4 | 10.957 | 12 | −49.61196 | −0.006 | 0.0001 |
| VASP | r2scan+rvv10 | 500 | Ni2F4 | 10.957 | 15 | −46.24056 |  | 0.0101 |
| VASP | r2scan+rvv10 (spin) | 500 | Ni2F4 | 10.957 | 15 | −49.57290 |  | 0.0072 |
| VASP | r2scan+rvv10 (spin) | 500 | Ni2F4 | 10.957 | 15 | −49.63571 |  | 0.0224 |
| VASP | r2scan+rvv10 (spin) | 500 | Ni4F8 | 10.957 | 9 | −99.21310 |  | 0.0619 |
| VASP | r2scan+rvv10 (spin) | 500 | Ni4F8 | 10.957 | 14 | −99.18633 |  | 0.0463 |
| VASP | r2scan+rvv10 (spin) | 500 | Ni2F4 | 10.957 | 16 | −49.57235 |  | 0.0079 |
| VASP | r2scan+rvv10 (spin) | 500 | Ni4F8 | 10.957 | 9 | −99.22373 |  | 0.1367 |
| VASP | r2scan+rvv10 (spin) | 600 | Ni2F4 | 10.957 | 42 | −49.67565 | −0.358 | 0.0312 |
| VASP | r2scan+rvv10 (spin) | 500 | Fe1Ni3 | 10.813 | 10 | −52.76735 |  | 0.0000 |
| VASP | r2scan+rvv10 (spin) | 600 | Fe1Ni3 | 10.695 | 19 | −52.90986 | −0.017 | 0.0000 |
| VASP | r2scan+rvv10 | 500 | Fe1Ni3 | 10.695 | 35 | −50.69724 |  | 0.0000 |
| VASP | r2scan+rvv10 (spin) | 500 | Fe1Ni3 | 10.695 | 35 | −52.76640 |  | 0.0000 |
| VASP | r2scan+rvv10 (spin) | 500 | Fe2Ni6 | 10.695 | 20 | −104.38504 |  | 0.0000 |
| VASP | r2scan+rvv10 (spin) | 500 | Fe1Ni3 | 10.695 | 40 | −52.76760 |  | 0.0000 |
| VASP | r2scan+rvv10 (spin) | 500 | Fe2Ni6 | 10.695 | 56 | −104.63525 |  | 0.0000 |
| VASP | r2scan+rvv10 (spin) | 500 | Fe1Ni3 | 10.695 | 44 | −52.76498 |  | 0.0000 |
| VASP | r2scan+rvv10 (spin) | 500 | Fe2Ni6 | 10.695 | 58 | −104.51468 |  | 0.0000 |
| VASP | r2scan+rvv10 (spin) | 600 | Fe1Ni3 | 10.695 | 110 | −52.90647 | 0.406 | 0.0000 |
| VASP | r2scan+rvv10 (spin) | 500 | Fe6O8 | 10.751 | 4 | −159.30043 |  | 0.0158 |
| VASP | r2scan+rvv10 (spin) | 600 | Fe6O8 | 10.684 | 8 | −159.68650 | 0.069 | 0.0109 |
| VASP | r2scan+rvv10 | 500 | Fe6O8 | 10.684 | 10 | −150.12415 |  | 0.5139 |
| VASP | r2scan+rvv10 (spin) | 500 | Fe6O8 | 10.684 | 10 | −159.29487 |  | 0.0166 |
| VASP | r2scan+rvv10 (spin) | 500 | Fe6O8 | 10.684 | 18 | −159.90878 |  | 0.4779 |
| VASP | r2scan+rvv10 (spin) | 500 | Fe6O8 | 10.684 | 10 | −160.63191 |  | 0.5359 |
| VASP | r2scan+rvv10 (spin) | 600 | Fe6O8 | 10.320 | 8 | −161.19191 | 0.100 | 0.0014 |
| VASP | r2scan+rvv10 (spin) | 600 | Fe6O8 | 10.320 | 20 | −161.19171 | −0.115 | 0.0290 |
| VASP | r2scan+rvv10 (spin) | 500 | Fe2Ni2F8 | 11.499 | 14 | −105.44856 |  | 0.0595 |
| VASP | r2scan+rvv10 (spin) | 600 | Fe2Ni2F8 | 11.438 | 14 | −105.59670 | −0.056 | 0.0113 |
| VASP | r2scan+rvv10 (spin) | 600 | Fe2Ni2F8 | 11.438 | 64 | −105.59727 | −0.061 | 0.0113 |
| VASP | r2scan+rvv10 | 500 | Fe2Ni2F8 | 11.438 | 26 | −98.01654 |  | 0.8262 |
| VASP | r2scan+rvv10 (spin) | 500 | Fe2Ni2F8 | 11.438 | 26 | −105.46277 |  | 0.0082 |
| VASP | r2scan+rvv10 (spin) | 500 | Fe2Ni2F8 | 11.438 | 26 | −105.51899 |  | 0.0565 |
| VASP | r2scan+rvv10 (spin) | 500 | Fe2Ni2F8 | 11.438 | 26 | −105.51488 |  | 0.0550 |
| VASP | r2scan+rvv10 (spin) | 500 | Fe2Ni2F8 | 11.438 | 26 | −105.58769 |  | 0.0479 |
| VASP | r2scan+rvv10 (spin) | 500 | Fe4Ni4F16 | 11.438 | 16 | −211.11158 |  | 0.0578 |
| VASP | r2scan+rvv10 (spin) | 500 | Fe2Ni2F8 | 11.438 | 26 | −105.46344 |  | 0.0078 |
| VASP | r2scan+rvv10 (spin) | 500 | Fe4Ni4F16 | 11.438 | 16 | −211.10884 |  | 0.0614 |
| VASP | r2scan+rvv10 (spin) | 600 | Fe2Ni2F8 | 11.438 | 53 | −105.72242 | −0.597 | 0.0617 |
| VASP | r2scan+rvv10 (spin) | 500 | Ni2F4 | 11.015 | 20 | −49.57163 |  | 0.0082 |
| VASP | r2scan+rvv10 (spin) | 600 | Ni2F4 | 10.912 | 16 | −49.61240 | 0.126 | 0.0004 |
| VASP | r2scan+rvv10 | 500 | Ni2F4 | 10.912 | 20 | −46.23547 |  | 0.0674 |
| VASP | r2scan+rvv10 (spin) | 500 | Ni2F4 | 10.912 | 20 | −49.57325 |  | 0.0028 |
| VASP | r2scan+rvv10 (spin) | 500 | Ni2F4 | 10.912 | 20 | −49.63451 |  | 0.0290 |
| VASP | r2scan+rvv10 (spin) | 500 | Ni4F8 | 10.912 | 12 | −99.21899 |  | 0.1341 |
| VASP | r2scan+rvv10 (spin) | 500 | Ni2F4 | 10.912 | 23 | −49.57471 |  | 0.0031 |
| VASP | r2scan+rvv10 (spin) | 500 | Ni4F8 | 10.912 | 16 | −99.21708 |  | 0.0487 |
| VASP | r2scan+rvv10 (spin) | 500 | Ni4F8 | 10.912 | 12 | −99.21323 |  | 0.0605 |
| VASP | r2scan+rvv10 (spin) | 500 | Ni4F8 | 10.912 | 15 | −99.22001 |  | 0.0397 |
| VASP | r2scan+rvv10 (spin) | 600 | Ni2F4 | 10.912 | 63 | −49.67395 | −0.353 | 0.0316 |
| VASP | r2scan+rvv10 (spin) | 500 | Ni8Fe1 | 10.623 | 11 | −114.53547 |  | 0.0339 |
| VASP | r2scan+rvv10 (spin) | 600 | Ni8Fe1 | 10.563 | 15 | −114.70332 | −0.030 | 0.0061 |
| VASP | r2scan+rvv10 | 500 | Ni8Fe1 | 10.563 | 42 | −111.96628 |  | 0.3050 |
| VASP | r2scan+rvv10 (spin) | 500 | Ni8Fe1 | 10.563 | 42 | −114.56387 |  | 0.0197 |
| VASP | r2scan+rvv10 (spin) | 500 | Ni8Fe1 | 10.563 | 42 | −113.48973 |  | 0.0942 |
| VASP | r2scan+rvv10 (spin) | 500 | Ni16Fe2 | 10.563 | 55 | −227.17855 |  | 0.3658 |
| VASP | r2scan+rvv10 (spin) | 500 | Ni8Fe1 | 10.563 | 46 | −114.55233 |  | 0.0215 |
| VASP | r2scan+rvv10 (spin) | 500 | Ni16Fe2 | 10.563 | 27 | −227.86290 |  | 0.1833 |
| VASP | r2scan+rvv10 (spin) | 500 | Ni16Fe2 | 10.563 | 42 | −228.07018 |  | 0.1783 |
| VASP | r2scan+rvv10 (spin) | 600 | Ni8Fe1 | 10.563 | 78 | −114.82458 | −0.845 | 0.0276 |
| VASP | r2scan+rvv10 (spin) | 500 | Fe4O6 | 10.229 | 13 | −111.10627 |  | 0.0813 |
| VASP | r2scan+rvv10 (spin) | 600 | Fe4O6 | 10.246 | 13 | −111.38241 | 0.034 | 0.0098 |
| VASP | r2scan+rvv10 (spin) | 600 | Fe4O6 | 10.246 | 32 | −111.38109 | 0.055 | 0.0086 |
| VASP | r2scan+rvv10 | 500 | Fe4O6 | 10.246 | 16 | −105.29700 |  | 0.7243 |
| VASP | r2scan+rvv10 (spin) | 500 | Fe4O6 | 10.246 | 16 | −111.11360 |  | 0.0332 |
| VASP | r2scan+rvv10 (spin) | 500 | Fe4O6 | 10.246 | 16 | −112.62895 |  | 0.1570 |
| VASP | r2scan+rvv10 (spin) | 500 | Fe4O6 | 10.246 | 16 | −112.04584 |  | 0.2175 |
| VASP | r2scan+rvv10 (spin) | 500 | Fe4O6 | 10.246 | 16 | −111.85829 |  | 0.4305 |
| VASP | r2scan+rvv10 (spin) | 500 | Fe8O12 | 10.246 | 20 | −223.94568 |  | 0.2149 |
| VASP | r2scan+rvv10 (spin) | 500 | Fe8O12 | 10.246 | 20 | −224.32247 |  | 0.3782 |
| VASP | r2scan+rvv10 (spin) | 600 | Fe4O6 | 9.866 | 6 | −113.00784 | 0.116 | 0.0030 |
| VASP | r2scan+rvv10 (spin) | 500 | Fe4Ni2F12 | 11.667 | 9 | −161.25613 |  | 0.1115 |
| VASP | r2scan+rvv10 (spin) | 600 | Fe4Ni2F12 | 11.619 | 9 | −161.52709 | −0.072 | 0.0212 |
| VASP | r2scan+rvv10 (spin) | 600 | Fe4Ni2F12 | 11.619 | 24 | −161.52689 | −0.070 | 0.0224 |
| VASP | r2scan+rvv10 | 500 | Fe4Ni2F12 | 11.619 | 12 | −149.65739 |  | 0.9837 |
| VASP | r2scan+rvv10 (spin) | 500 | Fe4Ni2F12 | 11.619 | 12 | −161.27243 |  | 0.0332 |
| VASP | r2scan+rvv10 (spin) | 500 | Fe4Ni2F12 | 11.619 | 12 | −161.44520 |  | 0.0437 |
| VASP | r2scan+rvv10 (spin) | 500 | Fe4Ni2F12 | 11.619 | 12 | −161.32521 |  | 0.0760 |
| VASP | r2scan+rvv10 (spin) | 500 | Fe4Ni2F12 | 11.619 | 12 | −161.38169 |  | 0.1047 |
| VASP | r2scan+rvv10 (spin) | 500 | Fe4Ni2F12 | 11.619 | 12 | −161.31239 |  | 0.0464 |
| VASP | r2scan+rvv10 (spin) | 600 | Fe4Ni2F12 | 11.619 | 18 | −161.70050 | −0.698 | 0.0530 |
| VASP | r2scan+rvv10 (spin) | 500 | Fe2F6 | 12.283 | 13 | −67.98417 |  | 0.0476 |
| VASP | r2scan+rvv10 (spin) | 600 | Fe2F6 | 11.910 | 10 | −68.11819 | 0.039 | 0.0014 |
| VASP | r2scan+rvv10 | 500 | Fe2F6 | 11.910 | 13 | −63.11580 |  | 0.6663 |
| VASP | r2scan+rvv10 (spin) | 500 | Fe2F6 | 11.910 | 13 | −67.98947 |  | 0.0117 |
| VASP | r2scan+rvv10 (spin) | 500 | Fe2F6 | 11.910 | 13 | −68.33159 |  | 0.1159 |
| VASP | r2scan+rvv10 (spin) | 500 | Fe4F12 | 11.910 | 16 | −136.20678 |  | 0.1328 |
| VASP | r2scan+rvv10 (spin) | 500 | Fe4F12 | 11.910 | 8 | −136.34068 |  | 0.2056 |
| VASP | r2scan+rvv10 (spin) | 500 | Fe4F12 | 11.910 | 16 | −136.43429 |  | 0.1441 |
| VASP | r2scan+rvv10 (spin) | 600 | Fe2F6 | 11.945 | 10 | −68.47522 | 0.005 | 0.0031 |
| VASP | r2scan+rvv10 (spin) | 500 | Fe2O1F3 | 11.515 | 24 | −57.91001 |  | 0.1225 |
| VASP | r2scan+rvv10 (spin) | 600 | Fe2O1F3 | 11.511 | 44 | −58.02919 | 0.066 | 0.0178 |
| VASP | r2scan+rvv10 | 500 | Fe2O1F3 | 11.511 | 64 | −54.30533 |  | 0.7553 |
| VASP | r2scan+rvv10 (spin) | 500 | Fe2O1F3 | 11.511 | 64 | −57.90893 |  | 0.0529 |
| VASP | r2scan+rvv10 (spin) | 500 | Fe2O1F3 | 11.511 | 64 | −58.22937 |  | 0.6934 |
| VASP | r2scan+rvv10 (spin) | 500 | Fe4O2F6 | 11.511 | 33 | −116.08829 |  | 0.7122 |
| VASP | r2scan+rvv10 (spin) | 500 | Fe4O2F6 | 11.511 | 40 | −115.82791 |  | 0.4773 |
| VASP | r2scan+rvv10 (spin) | 500 | Fe4O2F6 | 11.511 | 40 | −116.39030 |  | 0.6617 |
| VASP | r2scan+rvv10 (spin) | 500 | Fe4O2F6 | 11.511 | 52 | −116.37528 |  | 0.7483 |
| VASP | r2scan+rvv10 (spin) | 500 | Fe4O2F6 | 11.511 | 33 | −116.09243 |  | 0.7827 |
| VASP | r2scan+rvv10 (spin) | 600 | Fe2O1F3 | 11.299 | 44 | −58.38088 | 0.112 | 0.0110 |
| VASP | r2scan+rvv10 (spin) | 600 | Fe4O2F6 | 11.338 | 31 | −116.66422 | 0.078 | 0.0342 |
| VASP | r2scan+rvv10 (spin) | 600 | Fe2O1F3 | 11.299 | 193 | −58.37845 | 0.114 | 0.0389 |
| VASP | r2scan+rvv10 | 600 | O1H2 | 650.000 | 1 | −15.06425 | −0.002 | 0.0013 |
| VASP | r2scan+rvv10 | 600 | O1H2 | 650.000 | 1 | −15.06427 | −0.002 | 0.0012 |
| VASP | r2scan+rvv10 (spin) | 500 | H24O12 | 7.553 | 6 | −189.25167 |  | 0.1471 |
| VASP | r2scan+rvv10 | 600 | H24O12 | 7.623 | 6 | −189.36404 | 0.038 | 0.0118 |
| VASP | r2scan+rvv10 | 600 | H24O12 | 7.623 | 16 | −189.36405 | −0.232 | 0.0119 |
| VASP | r2scan+rvv10 (spin) | 500 | H24O12 | 7.799 | 6 | −189.14530 |  | 0.1302 |
| VASP | r2scan+rvv10 | 600 | H24O12 | 7.701 | 6 | −189.29032 | 0.011 | 0.0062 |
| VASP | r2scan+rvv10 | 600 | H24O12 | 7.701 | 18 | −189.29003 | −0.193 | 0.0065 |
| VASP | r2scan+rvv10 (spin) | 500 | H8O4 | 6.227 | 12 | −63.04217 |  | 0.1829 |
| VASP | r2scan+rvv10 | 600 | H8O4 | 6.065 | 12 | −63.09342 | 0.128 | 0.0228 |
| VASP | r2scan+rvv10 | 600 | H8O4 | 6.065 | 40 | −63.09322 | −0.156 | 0.0229 |
| VASP | r2scan+rvv10 (spin) | 500 | Fe3H4O2F8 | 10.824 | 12 | −128.07591 |  | 0.0940 |
| VASP | r2scan+rvv10 (spin) | 600 | Fe3H4O2F8 | 10.500 | 15 | −128.33254 | 0.014 | 0.0095 |
| VASP | r2scan+rvv10 | 500 | Fe3H4O2F8 | 10.500 | 25 | −121.61554 |  | 1.0187 |
| VASP | r2scan+rvv10 (spin) | 500 | Fe3H4O2F8 | 10.500 | 25 | −128.13357 |  | 0.0612 |
| VASP | r2scan+rvv10 (spin) | 500 | Fe3H4O2F8 | 10.500 | 25 | −128.19927 |  | 0.1033 |
| VASP | r2scan+rvv10 (spin) | 500 | Fe3H4O2F8 | 10.500 | 38 | −128.30332 |  | 0.2402 |
| VASP | r2scan+rvv10 (spin) | 500 | Fe6H8O4F16 | 10.500 | 13 | −256.60598 |  | 0.0972 |
| VASP | r2scan+rvv10 (spin) | 500 | Fe3H4O2F8 | 10.500 | 26 | −128.12636 |  | 0.0632 |
| VASP | r2scan+rvv10 (spin) | 600 | Fe3H4O2F8 | 10.481 | 23 | −128.52411 | 0.046 | 0.0264 |
| VASP | r2scan+rvv10 (spin) | 600 | Fe3H4O2F8 | 10.481 | 141 | −128.52339 | 0.044 | 0.0269 |
| VASP | r2scan+rvv10 (spin) | 500 | Ni2O2F2H2 | 8.634 | 20 | −61.52748 |  | 0.2020 |
| VASP | r2scan+rvv10 (spin) | 600 | Ni2O2F2H2 | 8.454 | 16 | −61.59583 | −0.080 | 0.0193 |
| VASP | r2scan+rvv10 | 500 | Ni2O2F2H2 | 8.454 | 18 | −58.60149 |  | 0.7448 |
| VASP | r2scan+rvv10 (spin) | 500 | Ni2O2F2H2 | 8.454 | 18 | −61.54236 |  | 0.0770 |
| VASP | r2scan+rvv10 (spin) | 500 | Ni2O2F2H2 | 8.454 | 18 | −61.60023 |  | 0.1524 |
| VASP | r2scan+rvv10 (spin) | 500 | Ni4O4F4H4 | 8.454 | 16 | −123.13025 |  | 0.1306 |
| VASP | r2scan+rvv10 (spin) | 500 | Ni2O2F2H2 | 8.454 | 22 | −61.54012 |  | 0.0772 |
| VASP | r2scan+rvv10 (spin) | 500 | Ni4O4F4H4 | 8.454 | 12 | −123.13785 |  | 0.1637 |
| VASP | r2scan+rvv10 (spin) | 500 | Ni4O4F4H4 | 8.454 | 12 | −123.15041 |  | 0.0764 |
| VASP | r2scan+rvv10 (spin) | 500 | Ni4O4F4H4 | 8.454 | 15 | −123.11873 |  | 0.1291 |
| VASP | r2scan+rvv10 (spin) | 500 | Ni2O2F2H2 | 8.454 | 23 | −61.54051 |  | 0.0776 |
| VASP | r2scan+rvv10 (spin) | 600 | Ni2O2F2H2 | 8.454 | 60 | −61.65347 | −0.366 | 0.1028 |
| VASP | r2scan+rvv10 (spin) | 500 | Ni5Fe1 | 10.700 | 22 | −77.44446 |  | 0.0518 |
| VASP | r2scan+rvv10 (spin) | 600 | Ni5Fe1 | 10.602 | 33 | −77.65836 | 0.088 | 0.0012 |
| VASP | r2scan+rvv10 | 500 | Ni5Fe1 | 10.602 | 80 | −75.27886 |  | 0.4696 |
| VASP | r2scan+rvv10 (spin) | 500 | Ni5Fe1 | 10.602 | 80 | −77.45276 |  | 0.0361 |
| VASP | r2scan+rvv10 (spin) | 500 | Ni5Fe1 | 10.602 | 80 | −77.45276 |  | 0.0378 |
| VASP | r2scan+rvv10 (spin) | 500 | Ni10Fe2 | 10.602 | 50 | −153.69063 |  | 0.1522 |
| VASP | r2scan+rvv10 (spin) | 500 | Ni5Fe1 | 10.602 | 90 | −77.45833 |  | 0.0378 |
| VASP | r2scan+rvv10 (spin) | 500 | Ni10Fe2 | 10.602 | 80 | −153.60515 |  | 0.3110 |
| VASP | r2scan+rvv10 (spin) | 500 | Ni5Fe1 | 10.602 | 100 | −77.45280 |  | 0.0464 |
| VASP | r2scan+rvv10 (spin) | 500 | Ni10Fe2 | 10.602 | 54 | −154.22811 |  | 0.2340 |
| VASP | r2scan+rvv10 (spin) | 500 | Ni5Fe1 | 10.602 | 84 | −77.46094 |  | 0.0470 |
| VASP | r2scan+rvv10 (spin) | 500 | Ni10Fe2 | 10.602 | 63 | −153.40527 |  | 0.2068 |
| VASP | r2scan+rvv10 (spin) | 500 | Ni10Fe2 | 10.602 | 40 | −153.57566 |  | 0.1407 |
| VASP | r2scan+rvv10 (spin) | 600 | Ni5Fe1 | 10.602 | 136 | −77.66420 | −0.265 | 0.0310 |
| VASP | r2scan+rvv10 (spin) | 500 | Ni4Fe2F12 | 11.345 | 9 | −154.96586 |  | 0.0955 |
| VASP | r2scan+rvv10 (spin) | 600 | Ni4Fe2F12 | 11.277 | 9 | −155.17046 | 0.121 | 0.0057 |
| VASP | r2scan+rvv10 (spin) | 600 | Ni4Fe2F12 | 11.277 | 24 | −155.16869 | 0.051 | 0.0069 |
| VASP | r2scan+rvv10 | 500 | Ni4Fe2F12 | 11.277 | 12 | −144.48182 |  | 0.6009 |
| VASP | r2scan+rvv10 (spin) | 500 | Ni4Fe2F12 | 11.277 | 12 | −154.99012 |  | 0.0177 |
| VASP | r2scan+rvv10 (spin) | 500 | Ni4Fe2F12 | 11.277 | 12 | −155.15927 |  | 0.0622 |
| VASP | r2scan+rvv10 (spin) | 500 | Ni4Fe2F12 | 11.277 | 12 | −155.05929 |  | 0.0743 |
| VASP | r2scan+rvv10 (spin) | 500 | Ni4Fe2F12 | 11.277 | 12 | −155.06491 |  | 0.0452 |
| VASP | r2scan+rvv10 (spin) | 500 | Ni8Fe4F24 | 11.277 | 13 | −310.17422 |  | 0.0644 |
| VASP | r2scan+rvv10 (spin) | 500 | Ni4Fe2F12 | 11.277 | 15 | −154.98772 |  | 0.0162 |
| VASP | r2scan+rvv10 (spin) | 600 | Ni4Fe2F12 | 11.277 | 18 | −155.33742 | −0.433 | 0.0657 |
| VASP | r2scan+rvv10 (spin) | 500 | Fe4H8O4F10 | 10.388 | 8 | −187.85504 |  | 0.2583 |
| VASP | r2scan+rvv10 (spin) | 600 | Fe4H8O4F10 | 9.870 | 11 | −188.18429 | −0.144 | 0.0111 |
| VASP | r2scan+rvv10 | 500 | Fe4H8O4F10 | 9.870 | 17 | −180.12711 |  | 0.9886 |
| VASP | r2scan+rvv10 (spin) | 500 | Fe4H8O4F10 | 9.870 | 17 | −187.88708 |  | 0.0776 |
| VASP | r2scan+rvv10 (spin) | 500 | Fe4H8O4F10 | 9.870 | 17 | −188.10481 |  | 0.0935 |
| VASP | r2scan+rvv10 (spin) | 500 | Fe4H8O4F10 | 9.870 | 23 | −188.08392 |  | 0.1579 |
| VASP | r2scan+rvv10 (spin) | 600 | Fe4H8O4F10 | 9.870 | 38 | −188.35777 | 0.378 | 0.0805 |
